# Carrier masses: Nb5Ag3Cl28, polymorph S4

The nominal charges in Nb5Ag3Cl28 are Nb +5, Ag +1 and Cl -1.

Band edges (VASP, r²SCAN without spin–orbit coupling; interpolated by BoltzTraP2)
| State | Share that it stands for at 300 K | k-points | Valence top (eV) | Conduction bottom (eV) | Gap (eV) | Fit's miss at held-out points (meV) |
| --- | --- | --- | --- | --- | --- | --- |
| S4 | 1.00 | 68 | 1.484 | 3.139 | 1.655 | 1.0 |

Effective masses at 300 K and a net doping of 10¹⁷ per cm³, in mₑ (BoltzTraP2; the conductivity mass is the harmonic mean of three perpendicular axes; k and [u v w], a lattice direction within 8°, refer to the cell that was run, which may be oblique and unlike the conventional one, and directions in round brackets are Cartesian in its frame; ± is the largest change with a tenth of the k-points left out)
| State | Carriers | Edge's character in the run that relaxed the cell | Edge at k | Valleys there, with spin | Band's width (eV) | Conductivity mass | Lightest | Heaviest | Density-of-states mass |
| --- | --- | --- | --- | --- | --- | --- | --- | --- | --- |
| S4 | holes | Ag d 58%, Cl p 41% | (0, 0.5, 0) | 2 | 0.05 | 25.3 ± 0.4 | 11 along (0.99, 0.15, 0.00) | over 30 along [0 0 1] | 10 |
| S4 | electrons | Nb d 85%, Cl p 13% | (0.5, 0, 0.5) | 2 | 0.04 | 22.2 ± 0.3 | 10 along [1 0 0] | over 30 along [0 0 1] | 13 |

The undoped crystal, with the gap for atoms at rest as these bands have it
| State | T (K) | Gap (eV) | N_c (per cm³) | N_v (per cm³) | Carriers of each kind (per cm³) |
| --- | --- | --- | --- | --- | --- |
| S4 | 300 | 1.65 | 1.2×10²¹ | 8.1×10²⁰ | 1.3×10⁷ |
| S4 | 600 | 1.65 | 2.3×10²¹ | 1.8×10²¹ | 2.2×10¹⁴ |
| S4 | 900 | 1.65 | 3.3×10²¹ | 2.6×10²¹ | 6.8×10¹⁶ |

No mobility from the Boltzmann equation
For holes: The holes' conductivity mass is over 3 electron masses, so they would go only about an atomic spacing between collisions, and band transport doesn't describe them.
For electrons: The electrons' conductivity mass is over 3 electron masses, so they would go only about an atomic spacing between collisions, and band transport doesn't describe them.

Wall time and hardware
VASP, r²SCAN, the density and the bands at 68 k-points, with their fit; 36 atoms; 7970 s on 16 CPUs (Intel Xeon)
BoltzTraP2, four fits of the bands with their transport sums; 36 atoms; 14 s on 4 CPUs (AMD EPYC)
BoltzTraP2, one fit with the sums for the Hall factor; 36 atoms; 16 s on 16 CPUs (Intel Xeon)
